# Searches of neighbouring compositions: Ba2Ge3Br16

DFT here is VASP in r²SCAN+rVV10. “The potential” is a learned interatomic potential.

BaGe3Br14, as DFT relaxed it:
P1; a 6.447, b 7.856, c 25.966, α 83.2, β 86.8, γ 77.5
Ba 0.439 0.560 0.966
Ba 0.061 0.085 0.027
Ge 0.528 0.712 0.285
Ge 0.631 0.579 0.548
Ge 0.966 0.932 0.707
Ge 0.733 0.200 0.175
Ge 0.861 0.066 0.444
Ge 0.764 0.445 0.817
Br 0.404 0.723 0.204
Br 0.088 0.673 0.673
Br 0.543 0.823 0.591
Br 0.891 0.655 0.280
Br 0.476 0.628 0.470
Br 0.407 0.970 0.320
Br 0.992 0.507 0.537
Br 0.519 0.352 0.598
Br 0.872 0.932 0.145
Br 0.603 0.989 0.713
Br 0.076 0.152 0.653
Br 0.962 0.478 0.968
Br 0.090 0.924 0.788
Br 0.288 0.700 0.072
Br 0.857 0.406 0.118
Br 0.633 0.449 0.737
Br 0.973 0.294 0.395
Br 0.373 0.253 0.178
Br 0.500 0.138 0.455
Br 0.417 0.491 0.338
Br 0.951 0.823 0.401
Br 0.016 0.016 0.523
Br 0.865 0.193 0.255
Br 0.623 0.712 0.847
Br 0.124 0.393 0.814
Br 0.641 0.238 0.874
Br 0.209 0.946 0.920
Br 0.538 0.167 0.025
Ba has 7 Br at 3.12–3.67 Å; Ge has 4 Br at 2.27–2.31 Å.

The relaxation of BaGe3Br14 on the coarser k-mesh, printed by the script:
step   energy/eV  volume/Å³  force/(eV/Å)  pressure/GPa  cycles
   1  -534.98178   1264.901        0.2917         0.721      11
   2   -534.9841   1290.352        0.2931         0.571      11
   3  -535.04313   1282.325        0.0344             0      10
   4  -535.04371   1274.501        0.0242         0.024       9

VASP's OSZICAR for BaGe3Br14, on the final 4×3×1 k-mesh:
       N       E                     dE             d eps       ncg     rms          rms(c)
DAV:   1    -0.535116918841E+03   -0.53512E+03   -0.61178E+00  3384   0.131E+01    0.147E+00
DAV:   2    -0.535096201223E+03    0.20718E-01   -0.60844E-01  4720   0.505E+00    0.143E+00
DAV:   3    -0.535097892060E+03   -0.16908E-02   -0.82584E-02  4480   0.109E+00    0.103E+00
DAV:   4    -0.535092478647E+03    0.54134E-02   -0.12967E-02  4464   0.670E-01    0.626E-01
DAV:   5    -0.535091107660E+03    0.13710E-02   -0.97754E-03  4328   0.416E-01    0.134E-01
DAV:   6    -0.535091115838E+03   -0.81779E-05   -0.33455E-03  4448   0.193E-01    0.578E-02
DAV:   7    -0.535091044810E+03    0.71028E-04   -0.19994E-04  3960   0.613E-02    0.418E-02
DAV:   8    -0.535091014836E+03    0.29973E-04   -0.45990E-05  2896   0.280E-02    0.193E-02
DAV:   9    -0.535091014792E+03    0.43874E-07   -0.25781E-05  2496   0.232E-02
   1 F= -.53509101E+03 E0= -.53509101E+03  d E =-.616876E-24

Ba2GeBr8, as DFT relaxed it:
P1; a 7.976, b 10.260, c 20.231, α 104.3, β 90.1, γ 90.0
Ba 0.942 0.636 0.919
Ba 0.965 0.012 0.174
Ba 0.455 0.847 0.834
Ba 0.441 0.719 0.082
Ba 0.940 0.137 0.917
Ba 0.954 0.507 0.167
Ba 0.466 0.342 0.827
Ba 0.438 0.218 0.084
Ge 0.066 0.144 0.407
Ge 0.566 0.210 0.594
Ge 0.668 0.615 0.382
Ge 0.168 0.740 0.618
Br 0.056 0.840 0.827
Br 0.184 0.773 0.213
Br 0.331 0.290 0.659
Br 0.551 0.982 0.559
Br 0.064 0.054 0.499
Br 0.299 0.081 0.342
Br 0.843 0.212 0.082
Br 0.346 0.632 0.918
Br 0.685 0.581 0.788
Br 0.559 0.016 0.183
Br 0.052 0.372 0.442
Br 0.831 0.064 0.342
Br 0.421 0.691 0.663
Br 0.564 0.301 0.502
Br 0.844 0.722 0.083
Br 0.691 0.909 0.964
Br 0.060 0.338 0.818
Br 0.556 0.514 0.174
Br 0.095 0.959 0.662
Br 0.971 0.599 0.643
Br 0.596 0.395 0.339
Br 0.922 0.664 0.338
Br 0.189 0.445 0.037
Br 0.345 0.143 0.919
Br 0.680 0.065 0.784
Br 0.180 0.288 0.217
Br 0.709 0.651 0.497
Br 0.471 0.755 0.357
Br 0.799 0.273 0.659
Br 0.208 0.703 0.503
Br 0.194 0.947 0.040
Br 0.696 0.407 0.961
Ba has 7 Br at 3.16–3.48 Å; Ge has 4 Br at 2.27–2.32 Å.

The relaxation of Ba2GeBr8 on the coarser k-mesh, printed by the script:
step   energy/eV  volume/Å³  force/(eV/Å)  pressure/GPa  cycles
   1  -763.10396   1587.744        0.2842         0.624      11
   2  -763.10333   1619.702        0.2824         0.394      11
   3  -763.16978    1604.54        0.0231         0.001      10

VASP's OSZICAR for Ba2GeBr8, on the final 3×3×2 k-mesh:
       N       E                     dE             d eps       ncg     rms          rms(c)
DAV:   1    -0.763194952113E+03   -0.76319E+03   -0.90897E+00  5704   0.119E+01    0.204E+00
DAV:   2    -0.763236604122E+03   -0.41652E-01   -0.14824E+00  7552   0.526E+00    0.160E+00
DAV:   3    -0.763205229287E+03    0.31375E-01   -0.11401E-01  7664   0.118E+00    0.107E+00
DAV:   4    -0.763180417987E+03    0.24811E-01   -0.59188E-02  7024   0.910E-01    0.429E-01
DAV:   5    -0.763180061443E+03    0.35654E-03   -0.31615E-02  7376   0.459E-01    0.183E-01
DAV:   6    -0.763178223279E+03    0.18382E-02   -0.30863E-03  7440   0.248E-01    0.486E-02
DAV:   7    -0.763178280915E+03   -0.57637E-04   -0.31985E-03  6904   0.115E-01    0.494E-02
DAV:   8    -0.763178243555E+03    0.37360E-04   -0.25743E-04  5848   0.498E-02    0.288E-02
DAV:   9    -0.763178212175E+03    0.31380E-04   -0.13378E-04  6056   0.450E-02    0.121E-02
DAV:  10    -0.763178219167E+03   -0.69920E-05   -0.91630E-05  4880   0.224E-02
   1 F= -.76317822E+03 E0= -.76317822E+03  d E =-.182160E-20

BaGeBr6, as DFT relaxed it:
P1; a 8.247, b 9.918, c 15.001, α 101.2, β 91.2, γ 90.6
Ba 0.244 0.616 0.475
Ba 0.757 0.387 0.545
Ba 0.242 0.112 0.454
Ba 0.755 0.884 0.525
Ge 0.500 0.505 0.154
Ge 0.895 0.517 0.866
Ge 0.105 0.984 0.133
Ge 0.499 0.995 0.845
Br 0.682 0.351 0.189
Br 0.575 0.048 0.995
Br 0.267 0.484 0.233
Br 0.615 0.591 0.420
Br 0.026 0.349 0.391
Br 0.326 0.077 0.223
Br 0.955 0.671 0.620
Br 0.377 0.390 0.591
Br 0.390 0.778 0.812
Br 0.098 0.078 0.006
Br 0.859 0.748 0.899
Br 0.127 0.465 0.787
Br 0.141 0.753 0.100
Br 0.902 0.424 0.993
Br 0.872 0.036 0.212
Br 0.623 0.109 0.408
Br 0.044 0.828 0.379
Br 0.608 0.722 0.185
Br 0.973 0.151 0.609
Br 0.383 0.909 0.579
Br 0.673 0.424 0.777
Br 0.423 0.451 0.004
Br 0.316 0.150 0.810
Br 0.732 0.017 0.766
Ba has 7 Br at 3.19–3.62 Å; Ge has 4 Br at 2.27–2.32 Å.

The relaxation of BaGeBr6 on the coarser k-mesh, printed by the script:
step   energy/eV  volume/Å³  force/(eV/Å)  pressure/GPa  cycles
   1  -519.04995    1192.91        0.2827         0.628      11
   2   -519.0484   1216.923        0.2818         0.452      11
   3  -519.10111   1203.073        0.0359         0.009      11

VASP's OSZICAR for BaGeBr6, on the final 3×3×2 k-mesh:
       N       E                     dE             d eps       ncg     rms          rms(c)
DAV:   1    -0.519132912081E+03   -0.51913E+03   -0.60653E+00  4336   0.121E+01    0.155E+00
DAV:   2    -0.519139312145E+03   -0.64001E-02   -0.83820E-01  5680   0.511E+00    0.136E+00
DAV:   3    -0.519124772285E+03    0.14540E-01   -0.78177E-02  5640   0.116E+00    0.956E-01
DAV:   4    -0.519109977758E+03    0.14795E-01   -0.28338E-02  5216   0.800E-01    0.441E-01
DAV:   5    -0.519107238737E+03    0.27390E-02   -0.19155E-02  5552   0.428E-01    0.131E-01
DAV:   6    -0.519106033007E+03    0.12057E-02   -0.25008E-03  5736   0.220E-01    0.434E-02
DAV:   7    -0.519105961204E+03    0.71804E-04   -0.14417E-03  5408   0.105E-01    0.501E-02
DAV:   8    -0.519105893684E+03    0.67520E-04   -0.13069E-04  4616   0.464E-02    0.270E-02
DAV:   9    -0.519105895375E+03   -0.16905E-05   -0.95647E-05  4000   0.349E-02
   1 F= -.51910590E+03 E0= -.51910590E+03  d E =-.540855E-11

BaGe2Br10, as DFT relaxed it:
P-1; a 6.362, b 7.692, c 19.511, α 81.1, β 89.7, γ 80.3
Ba 2i 0.688 0.248 0.959
Ge 2i 0.996 0.151 0.763
Ge 2i 0.815 0.341 0.391
Br 2i 0.668 0.604 0.426
Br 2i 0.875 0.931 0.839
Br 2i 0.208 0.161 0.963
Br 2i 0.554 0.362 0.102
Br 2i 0.357 0.122 0.766
Br 2i 0.302 0.668 0.719
Br 2i 0.178 0.313 0.393
Br 2i 0.158 0.582 0.204
Br 2i 0.282 0.890 0.533
Br 2i 0.127 0.856 0.346
Ba has 7 Br at 3.13–3.68 Å; Ge has 4 Br at 2.27–2.31 Å.

The relaxation of BaGe2Br10 on the coarser k-mesh, printed by the script:
step   energy/eV  volume/Å³  force/(eV/Å)  pressure/GPa  cycles
   1  -397.01515    925.266        0.3371         0.691      11
   2  -397.01516    943.869        0.3336          0.51      12
   3  -397.06145    934.755        0.0237         0.008      10
   4  -397.06204    929.608        0.0241         0.022       9

VASP's OSZICAR for BaGe2Br10, on the final 4×3×2 k-mesh:
       N       E                     dE             d eps       ncg     rms          rms(c)
DAV:   1    -0.397098563147E+03   -0.39710E+03   -0.44623E+00  4856   0.124E+01    0.126E+00
DAV:   2    -0.397092645687E+03    0.59175E-02   -0.48718E-01  6808   0.520E+00    0.120E+00
DAV:   3    -0.397092312594E+03    0.33309E-03   -0.62336E-02  6360   0.973E-01    0.893E-01
DAV:   4    -0.397087730222E+03    0.45824E-02   -0.10150E-02  6656   0.669E-01    0.534E-01
DAV:   5    -0.397086311598E+03    0.14186E-02   -0.70788E-03  6376   0.383E-01    0.119E-01
DAV:   6    -0.397086280931E+03    0.30668E-04   -0.24599E-03  6096   0.173E-01    0.494E-02
DAV:   7    -0.397086186250E+03    0.94681E-04   -0.15299E-04  5584   0.619E-02    0.294E-02
DAV:   8    -0.397086169064E+03    0.17187E-04   -0.73066E-05  4896   0.351E-02    0.943E-03
DAV:   9    -0.397086166939E+03    0.21250E-05   -0.22293E-05  3936   0.217E-02
   1 F= -.39708617E+03 E0= -.39708617E+03  d E =-.131947E-11

GeBr4, as DFT relaxed it:
P21/c; a 10.083, b 6.713, c 10.194, α 90.0, β 102.1, γ 90.0
Ge 4e 0.252 0.074 0.137
Br 4e 0.434 0.071 0.313
Br 4e 0.693 0.087 0.042
Br 4e 0.809 0.604 0.920
Br 4e 0.073 0.584 0.697
Ge has 4 Br at 2.28–2.29 Å.

The relaxation of GeBr4 on the coarser k-mesh, printed by the script:
step   energy/eV  volume/Å³  force/(eV/Å)  pressure/GPa  cycles
   1  -276.05739    753.331        0.0384        -0.439       8
   2  -276.10597    738.364         0.045        -0.373      10
   3  -276.19873     704.41        0.0355        -0.188      11
   4  -276.23717    677.213         0.029         0.007      11
   5  -276.23878    668.858        0.0252         0.086      10
   6  -276.24063    672.306        0.0155          0.04      10
   7  -276.23804     679.38        0.0361        -0.059      12
   8  -276.24077    674.712        0.0039        -0.024       8

VASP's OSZICAR for GeBr4, on the final 4×3×3 k-mesh:
       N       E                     dE             d eps       ncg     rms          rms(c)
DAV:   1    -0.276253060185E+03   -0.27625E+03   -0.29845E+00  3808   0.109E+01    0.116E+00
DAV:   2    -0.276238782559E+03    0.14278E-01   -0.23351E-01  4968   0.316E+00    0.926E-01
DAV:   3    -0.276238560914E+03    0.22165E-03   -0.30265E-02  5032   0.101E+00    0.667E-01
DAV:   4    -0.276239551895E+03   -0.99098E-03   -0.44415E-03  4688   0.483E-01    0.205E-01
DAV:   5    -0.276239571806E+03   -0.19911E-04   -0.83572E-04  5460   0.180E-01    0.623E-02
DAV:   6    -0.276239572645E+03   -0.83910E-06   -0.84715E-05  4624   0.380E-02    0.268E-02
DAV:   7    -0.276239561889E+03    0.10756E-04   -0.27807E-05  3480   0.356E-02    0.471E-03
DAV:   8    -0.276239558583E+03    0.33059E-05   -0.29021E-06  2280   0.169E-02
   1 F= -.27623956E+03 E0= -.27623956E+03  d E =-.564779E-19

The lowest states of the two searches for Ba3Ge4Br22, in the potential:
group  atoms  Å³/atom  meV/atom
P1        58    35.81       0.0
P1        58    36.40       4.3
P1        58    37.22       5.2
P1        58    35.79       5.9
P1        58    36.74       6.3
P1        58    37.25       7.8
P1        58    37.03       8.8
P1        58    36.77      15.7
P1        58    35.66      26.1
P1        58    36.80      27.7
P1        58    37.80      27.7
P1        58    38.12      27.9

The lowest of them:
P1; a 9.314, b 12.962, c 18.503, α 84.7, β 83.7, γ 69.6
Ba 0.896 0.257 0.740
Ba 0.684 0.672 0.749
Ba 0.184 0.457 0.668
Ba 0.117 0.801 0.757
Ba 0.379 0.457 0.862
Ba 0.408 0.070 0.765
Ge 0.916 0.681 0.025
Ge 0.163 0.899 0.188
Ge 0.064 0.279 0.346
Ge 0.387 0.510 0.428
Ge 0.475 0.084 0.009
Ge 0.702 0.361 0.095
Ge 0.578 0.826 0.405
Ge 0.813 0.068 0.544
Br 0.914 0.205 0.295
Br 0.989 0.714 0.628
Br 0.407 0.578 0.704
Br 0.919 0.448 0.384
Br 0.548 0.270 0.728
Br 0.996 0.813 0.963
Br 0.377 0.982 0.950
Br 0.724 0.440 0.850
Br 0.846 0.474 0.638
Br 0.321 0.734 0.147
Br 0.776 0.466 0.164
Br 0.028 0.591 0.819
Br 0.099 0.508 0.015
Br 0.889 0.710 0.145
Br 0.045 0.010 0.094
Br 0.975 0.879 0.271
Br 0.177 0.166 0.439
Br 0.595 0.715 0.313
Br 0.194 0.662 0.392
Br 0.531 0.426 0.329
Br 0.285 0.388 0.491
Br 0.534 0.548 0.504
Br 0.352 0.860 0.473
Br 0.176 0.298 0.832
Br 0.209 0.211 0.636
Br 0.589 0.991 0.355
Br 0.739 0.252 0.519
Br 0.607 0.168 0.926
Br 0.695 0.681 0.985
Br 0.401 0.870 0.679
Br 0.736 0.894 0.796
Br 0.892 0.285 0.009
Br 0.302 0.981 0.239
Br 0.078 0.032 0.825
Br 0.635 0.972 0.089
Br 0.284 0.219 0.067
Br 0.384 0.705 0.876
Br 0.484 0.473 0.045
Br 0.775 0.742 0.475
Br 0.249 0.298 0.260
Br 0.611 0.013 0.582
Br 0.638 0.229 0.166
Br 0.979 0.031 0.634
Br 0.945 0.973 0.447
Ba has 7 or 8 Br at 3.13–3.69 Å; Ge has 4 Br at 2.25–2.30 Å.

The lowest states of the two searches for BaGe2Br10, in the potential:
group  atoms  Å³/atom  meV/atom
P-1       26    35.59       0.0
P1        26    35.34       1.0
P1        26    35.23       1.5
P1        26    35.49       3.2
P21       52    35.22       4.3
P1        26    35.45       4.9
P-1       26    34.00      10.8
P1        52    34.78      11.7
P1        52    34.66      11.8
P1        52    34.61      12.1
P1        52    36.24      12.3
P-1       26    33.55      14.0

The lowest of them:
P-1; a 6.360, b 7.673, c 19.540, α 80.8, β 89.4, γ 79.5
Ba 2i 0.685 0.245 0.960
Ge 2i 0.999 0.148 0.764
Ge 2i 0.816 0.341 0.391
Br 2i 0.671 0.604 0.426
Br 2i 0.882 0.930 0.840
Br 2i 0.205 0.164 0.963
Br 2i 0.553 0.362 0.101
Br 2i 0.358 0.115 0.766
Br 2i 0.304 0.661 0.717
Br 2i 0.177 0.309 0.393
Br 2i 0.153 0.584 0.203
Br 2i 0.281 0.888 0.534
Br 2i 0.126 0.855 0.344
Ba has 7 Br at 3.11–3.67 Å; Ge has 4 Br at 2.25–2.29 Å.

The lowest states of the two searches for BaGeBr6, in the potential:
group  atoms  Å³/atom  meV/atom
P1        32    37.28       0.0
P1        32    37.29       0.0
P-1       64    37.42       0.4
P1        32    35.81       2.0
P1        32    35.80       2.0
P1        32    37.58       2.4
P1        32    37.57       2.4
P1        32    37.67       2.9
P1        32    37.51       5.7
P-1       32    35.49       7.6
P1        64    38.66       9.6
P1        64    38.03      12.6

The lowest of them:
P1; a 8.265, b 9.878, c 14.898, α 101.1, β 91.4, γ 90.6
Ba 0.244 0.616 0.477
Ba 0.756 0.386 0.541
Ba 0.243 0.114 0.458
Ba 0.756 0.884 0.522
Ge 0.499 0.505 0.153
Ge 0.897 0.516 0.864
Ge 0.102 0.985 0.134
Ge 0.500 0.995 0.846
Br 0.680 0.353 0.190
Br 0.571 0.049 0.997
Br 0.267 0.486 0.231
Br 0.611 0.593 0.418
Br 0.031 0.348 0.391
Br 0.320 0.079 0.224
Br 0.951 0.670 0.619
Br 0.381 0.392 0.591
Br 0.395 0.777 0.813
Br 0.093 0.079 0.007
Br 0.861 0.746 0.898
Br 0.129 0.465 0.788
Br 0.140 0.755 0.100
Br 0.904 0.424 0.992
Br 0.870 0.034 0.211
Br 0.618 0.108 0.408
Br 0.048 0.830 0.380
Br 0.605 0.722 0.186
Br 0.969 0.152 0.608
Br 0.388 0.907 0.581
Br 0.679 0.422 0.775
Br 0.427 0.451 0.003
Br 0.319 0.147 0.809
Br 0.732 0.015 0.769
Ba has 7 Br at 3.18–3.66 Å; Ge has 4 Br at 2.26–2.29 Å.

The lowest states of the two searches for BaGe3Br14, in the potential:
group  atoms  Å³/atom  meV/atom
P1        36    35.14       0.0
P1        36    34.80       1.1
P1        36    35.31       1.8
P1        36    35.37       2.0
P1        36    35.13       2.2
P1        36    35.00       2.5
P1        36    36.53      14.0
P1        18    36.04      16.4
P1        36    34.69      16.8
P1        36    34.92      17.1
P1        36    35.34      17.5
P1        36    35.48      17.6

The lowest of them:
P1; a 6.432, b 7.821, c 26.007, α 83.0, β 86.6, γ 77.1
Ba 0.432 0.560 0.966
Ba 0.062 0.087 0.026
Ge 0.529 0.714 0.285
Ge 0.632 0.578 0.548
Ge 0.966 0.931 0.707
Ge 0.732 0.202 0.175
Ge 0.863 0.066 0.444
Ge 0.764 0.443 0.818
Br 0.401 0.729 0.205
Br 0.087 0.672 0.673
Br 0.543 0.822 0.590
Br 0.891 0.653 0.279
Br 0.478 0.629 0.470
Br 0.410 0.971 0.320
Br 0.992 0.504 0.536
Br 0.520 0.351 0.597
Br 0.866 0.934 0.145
Br 0.604 0.990 0.713
Br 0.074 0.151 0.654
Br 0.956 0.480 0.968
Br 0.092 0.918 0.787
Br 0.290 0.701 0.072
Br 0.857 0.406 0.118
Br 0.632 0.450 0.739
Br 0.975 0.292 0.395
Br 0.373 0.261 0.179
Br 0.504 0.140 0.456
Br 0.420 0.493 0.338
Br 0.952 0.822 0.402
Br 0.018 0.014 0.522
Br 0.866 0.192 0.254
Br 0.628 0.711 0.847
Br 0.123 0.386 0.814
Br 0.640 0.238 0.875
Br 0.205 0.946 0.921
Br 0.538 0.166 0.025
Ba has 7 Br at 3.10–3.65 Å; Ge has 4 Br at 2.25–2.28 Å.

The lowest states of the two searches for Ba2Ge5Br24, in the potential:
group  atoms  Å³/atom  meV/atom
P1        62    37.20       0.0
P1        31    36.70       7.4
P1        62    36.67       7.5
P1        31    36.63       7.7
P1        62    36.60      10.3
P1        62    36.58      10.4
P1        62    36.32      10.5
P1        62    36.60      10.7
P1        62    36.73      10.8
P1        31    36.41      11.9
P1        31    36.00      14.1
P1        31    36.24      14.8

The lowest of them:
P1; a 9.456, b 15.367, c 17.592, α 71.2, β 78.5, γ 73.7
Ba 0.490 0.308 0.771
Ba 0.126 0.129 0.105
Ba 0.706 0.097 0.065
Ba 0.002 0.229 0.849
Ge 0.232 0.543 0.200
Ge 0.747 0.773 0.725
Ge 0.527 0.853 0.114
Ge 0.207 0.874 0.856
Ge 0.167 0.477 0.938
Ge 0.249 0.571 0.572
Ge 0.324 0.002 0.426
Ge 0.828 0.139 0.583
Ge 0.759 0.329 0.263
Ge 0.795 0.642 0.411
Br 0.698 0.358 0.385
Br 0.638 0.643 0.328
Br 0.595 0.260 0.241
Br 0.997 0.750 0.711
Br 0.648 0.837 0.829
Br 0.659 0.873 0.610
Br 0.180 0.970 0.353
Br 0.859 0.087 0.473
Br 0.366 0.556 0.680
Br 0.255 0.020 0.791
Br 0.050 0.458 0.846
Br 0.685 0.875 0.184
Br 0.023 0.542 0.620
Br 0.956 0.249 0.567
Br 0.567 0.943 0.389
Br 0.293 0.866 0.178
Br 0.144 0.378 0.064
Br 0.961 0.881 0.885
Br 0.260 0.935 0.559
Br 0.896 0.016 0.691
Br 0.393 0.466 0.507
Br 0.403 0.131 0.175
Br 0.067 0.627 0.946
Br 0.619 0.710 0.090
Br 0.232 0.720 0.488
Br 0.233 0.282 0.697
Br 0.284 0.160 0.405
Br 0.523 0.970 0.995
Br 0.416 0.460 0.893
Br 0.311 0.799 0.972
Br 0.772 0.467 0.168
Br 0.891 0.020 0.217
Br 0.991 0.229 0.264
Br 0.761 0.396 0.750
Br 0.690 0.631 0.753
Br 0.310 0.785 0.769
Br 0.842 0.277 0.019
Br 0.723 0.140 0.868
Br 0.580 0.203 0.611
Br 0.185 0.398 0.265
Br 0.909 0.764 0.355
Br 0.018 0.650 0.167
Br 0.335 0.587 0.283
Br 0.393 0.533 0.087
Br 0.048 0.029 0.994
Br 0.296 0.215 0.930
Br 0.663 0.655 0.530
Br 0.968 0.504 0.427
Ba has 7 or 8 Br at 3.12–3.73 Å; Ge has 4 Br at 2.25–2.30 Å.

The lowest states of the two searches for Ba2GeBr8, in the potential:
group  atoms  Å³/atom  meV/atom
P21       44    36.09       0.0
P1        44    35.54       1.2
P1        44    38.39       2.6
P1        44    37.89       2.9
P1        44    38.00       3.0
P1        44    38.65       3.9
P1        44    38.47       4.3
P21       22    33.92       4.6
P1        44    35.19       6.5
P1        44    36.66       7.0
P1        44    39.35      12.4
P1        44    38.91      12.4

The lowest of them:
P1; a 7.955, b 10.195, c 20.208, α 75.6, β 90.0, γ 90.0
Ba 0.058 0.634 0.082
Ba 0.037 0.010 0.829
Ba 0.543 0.846 0.165
Ba 0.559 0.719 0.917
Ba 0.060 0.135 0.084
Ba 0.044 0.507 0.833
Ba 0.536 0.343 0.171
Ba 0.561 0.219 0.915
Ge 0.935 0.145 0.593
Ge 0.435 0.210 0.406
Ge 0.332 0.613 0.618
Ge 0.832 0.742 0.381
Br 0.941 0.839 0.174
Br 0.819 0.776 0.787
Br 0.665 0.291 0.340
Br 0.454 0.982 0.441
Br 0.942 0.056 0.502
Br 0.699 0.084 0.655
Br 0.157 0.213 0.920
Br 0.655 0.634 0.080
Br 0.318 0.578 0.212
Br 0.440 0.017 0.818
Br 0.953 0.373 0.559
Br 0.165 0.064 0.660
Br 0.579 0.694 0.338
Br 0.440 0.300 0.498
Br 0.155 0.719 0.919
Br 0.305 0.907 0.037
Br 0.939 0.337 0.182
Br 0.442 0.515 0.825
Br 0.904 0.960 0.337
Br 0.027 0.599 0.358
Br 0.403 0.395 0.662
Br 0.080 0.663 0.661
Br 0.805 0.446 0.961
Br 0.656 0.141 0.079
Br 0.322 0.066 0.216
Br 0.823 0.287 0.783
Br 0.295 0.648 0.503
Br 0.528 0.755 0.642
Br 0.199 0.270 0.344
Br 0.795 0.707 0.496
Br 0.802 0.947 0.960
Br 0.302 0.406 0.040
Ba has 7 Br at 3.14–3.48 Å; Ge has 4 Br at 2.26–2.30 Å.
